# Self-consistent phonons for S4: NaZn2AsSe

Its self-consistent runs, the preliminary ones and those for corrections included. Energies and band edges depend on the cutoff and k-points, and different programs and functionals share no zero. A gap that is reported also takes in k-points off these meshes
| Program | Functional | Cutoff (eV) | Cell | Å³/atom | k-points | Energy (eV) | Band edges on its mesh (eV) | Pressure (GPa) | Largest force (eV/Å) |
| --- | --- | --- | --- | --- | --- | --- | --- | --- | --- |
| Our DFT code | r2scan+rvv10 | 500 | Na2Zn4As2Se2 | 21.062 | 14 | −36961.69300 | 7.4304 8.3139 | −0.041 | 0.0404 |
| Our DFT code | r2scan+rvv10 | 500 | Na2Zn4As2Se2 | 21.101 | 16 | −36961.71075 | 7.4407 8.2926 | 0.001 | 0.0009 |
| Our DFT code | r2scan+rvv10 | 500 | Na2Zn4As2Se2 | 21.101 | 38 | −36961.72103 | 7.4388 8.2923 | 0.004 | 0.0020 |
| Our DFT code | r2scan+rvv10 | 500 | Na2Zn4As2Se2 | 21.101 | 27 | −36961.72115 | 7.4387 8.2923 | 0.004 | 0.0020 |
| Our DFT code | r2scan+rvv10 | 500 | Na2Zn4As2Se2 | 21.101 | 72 | −36961.72150 | 7.3741 8.5510 | 0.005 | 0.0043 |
| Our DFT code | r2scan+rvv10 | 500 | Na6Zn12As6Se6 | 21.490 | 24 | −110883.60422 | 7.1287 8.2528 | 0.030 | 1.7656 |
| Our DFT code | r2scan+rvv10 | 500 | Na6Zn12As6Se6 | 21.490 | 24 | −110883.89167 | 7.2928 8.1684 | −0.147 | 1.6362 |
| Our DFT code | r2scan+rvv10 | 500 | Na6Zn12As6Se6 | 21.490 | 24 | −110883.97632 | 7.1864 8.3062 | −0.170 | 1.5468 |
| Our DFT code | r2scan+rvv10 | 500 | Na6Zn12As6Se6 | 21.490 | 24 | −110883.80704 | 7.2845 8.2128 | 0.065 | 1.3400 |
| Our DFT code | r2scan+rvv10 | 500 | Na6Zn12As6Se6 | 21.490 | 24 | −110884.03476 | 7.2817 8.1938 | −0.371 | 1.1298 |
| Our DFT code | r2scan+rvv10 | 500 | Na6Zn12As6Se6 | 21.490 | 24 | −110884.14436 | 7.2838 8.2351 | −0.347 | 1.7271 |
| Our DFT code | r2scan+rvv10 | 500 | Na6Zn12As6Se6 | 21.490 | 24 | −110883.80257 | 7.4068 8.1508 | −0.795 | 1.8945 |
| Our DFT code | r2scan+rvv10 | 500 | Na6Zn12As6Se6 | 21.490 | 24 | −110883.64265 | 7.3805 8.2410 | 0.092 | 2.0565 |
